# Excerpts of the magnetic runs: SrVPo3 (part 3 of 3)

These runs are our DFT code's, and start from VASP's structure. Unless another functional is named they are based on r²SCAN, with a Hubbard U where the polymorph has one.

The nominal charges in SrVPo3 are Sr +2, V +4 and Po -2.

Collinear spin orders in r²SCAN+U, polymorph S40: the lowest 14 of 38, each against parallel spins in its own supercell (rows of the matrix on the primitive cell)
supercell    spins         above parallel (meV a primitive cell)  gap (eV)
100/010/001  uduuuddduddd  -351.008                               0.00
100/010/001  udddduduudud  -346.156                               0.00
100/010/001  uduuduududdu  -332.730                               0.00
100/010/001  udduuuduuddd  -315.419                               0.00
100/010/001  udduudduuddd  -309.625                               0.00
100/010/001  uddduuduudud  -304.486                               0.00
100/010/001  uuudddudduuu  -297.982                               0.00
100/010/001  ududduududud  -290.634                               0.00
100/010/001  uuuudddduddd  -269.798                               0.00
100/010/001  uuuuuuududdu  -257.767                               0.00
100/010/001  uuuuduuududu  -230.037                               0.00
100/010/001  ududddduudud  -226.045                               0.00
100/010/001  uuuduuududuu  -224.830                               0.00
100/010/001  udduududdudu  -218.517                               0.00

The order that is called the lowest from here on, polymorph S40
uduuuddduddd in 100/010/001

Heisenberg fit, E = −Σ J s·s′ over pairs of unit spins within 13.25 Å, polymorph S40: 38 orders, rms energy 194.730 meV, rms miss of an order that is left out 73.633 meV
pair  distance (Å)  pairs a cell  J (meV)         error (meV)
V–V   2.88–3.07     4             -43.006         4.192
V–V   3.14–3.23     4             0.704           4.583
V–V   3.34–3.53     6             -1.544          3.758
V–V   3.61–3.69     3             -3.636          5.949
V–V   3.86–3.86     1             19.634          10.928
V–V   4.22–4.40     4             11.598          5.115
V–V   4.58–4.77     4             -0.605          4.176
V–V   4.84–4.84     1             not determined
V–V   5.04–5.24     7             3.208           2.738
V–V   5.27–5.45     6             2.533           2.835
V–V   5.49–5.64     3             not determined
V–V   5.70–5.87     4             not determined
V–V   5.98–6.13     3             not determined
V–V   6.21–6.40     4             not determined
V–V   6.42–6.42     1             not determined
V–V   6.62–6.81     7             not determined
V–V   6.82–6.96     7             not determined
V–V   7.02–7.19     5             not determined
V–V   7.22–7.37     2             not determined
V–V   7.49–7.68     10            not determined
V–V   7.69–7.84     9             not determined
V–V   7.91–8.04     7             not determined
V–V   8.12–8.30     8             not determined
V–V   8.33–8.52     7             not determined
V–V   8.54–8.70     6             not determined
V–V   8.79–8.98     6             not determined
V–V   9.00–9.19     8             not determined
V–V   9.21–9.35     6             not determined
V–V   9.45–9.60     4             not determined
V–V   9.65–9.78     18            not determined
V–V   9.86–10.03    7             not determined
V–V   10.13–10.32   5             not determined
V–V   10.35–10.52   7             not determined
V–V   10.59–10.76   3             not determined
V–V   10.84–10.91   2             not determined
V–V   11.08–11.19   7             not determined
V–V   11.31–11.51   8             not determined
V–V   11.52–11.68   14            not determined
V–V   11.74–11.94   9             not determined
V–V   11.95–12.13   8             not determined
V–V   12.21–12.41   9             not determined
V–V   12.47–12.64   9             not determined
V–V   12.67–12.82   11            not determined
V–V   12.87–13.07   10            not determined
V–V   13.11–13.21   13            not determined




Classical Monte Carlo on the fitted couplings, without anisotropy, polymorph S40. Those that aren't determined keep the damped fit's own values. The order parameter m is the root of the spins' share in their strongest wavevector, and the other columns are the largest cell's. χ is from the net moment's mean square with nothing subtracted, so in a cell with a net moment it grows with the cell
T (K)  m, 192 spins  m, 1152 spins  m, 4320 spins  C (k_B a spin)  χ (μB/T a spin)  net moment / saturation  wavevector
2      0.907         0.597          0.673          1.09            0.0387           0.003                    0.2 0.5 0.5
8.52   0.708         0.443          0.384          1.09            0.0424           0.007                    0.2 0.5 0
10.5   0.631         0.386          0.275          1.25            0.0431           0.007                    0.2 0.5 0.167
14     0.546         0.277          0.161          1.10            0.0415           0.008                    0.3 0.5 0.833

Peaks in that Monte Carlo, polymorph S40
spins  peak of m's variance (K)  maximum of smoothed C (K)  its height (k_B a spin)
192    11.13                     7.94                       1.26
1152   6.39                      11.3                       1.26
4320   6.45                      11.3                       1.24
peak of m's variance for 8 sets of couplings drawn from the fit's errors, each cooled through half as many temperatures, 192 spins (K): 12.01, 26.67, 25.21, 19.43, 11.35, 30.68, 19.24, 13.0
their standard deviation (K): 7.3
m at the lowest temperature (2 K), from the smallest cell to the largest: 0.907, 0.597, 0.673
the largest cell's strongest wavevector at the 2 temperatures below the peak: 0.2 0.5 0.5 at 2
its highest m there: 0.673, too low to establish an order with one wavevector

The lowest order after its own relaxation in r²SCAN+U+D4, polymorph S40
state                         atoms  volume (Å³ an atom)  space group  E (eV)         gap (eV)  moments (μB)
lowest order (stopped short)  60     34.332               P1           -686286.46419  0.0       V |m| 2.62 to 2.84 Po |m| 0.00 to 0.12


Our DFT code, the lowest of the runs with spin–orbit coupling, polymorph S40. Fully relativistic potentials give this energy a zero of its own.
  R²SCAN+U gives a shell that isn't half full too little orbital moment, in an f shell by several times, so its orbital and total
  moments here are unreliable
Magnetization: |M| = 6.3603 μB,  M = (-1.0393, -1.0102, -6.1929) μB
E sigma→0 (E₀):  -683982.904706 eV
--- Hubbard shell moments (per corrected site; Tr N in electrons; μ in μ_B) ---
  shell 0 (V): Tr N=3.5651  μ_S=(+0.5119, +0.4477, +2.9395)  μ_L=(+0.0089, +0.0204, +0.0055)  μ=(+0.5208, +0.4681, +2.9450)
  shell 1 (V): Tr N=3.5488  μ_S=(-0.5182, -0.4494, -2.9869)  μ_L=(+0.0066, +0.0024, -0.0181)  μ=(-0.5116, -0.4469, -3.0050)
  shell 2 (V): Tr N=3.5679  μ_S=(+0.5178, +0.4455, +2.9644)  μ_L=(+0.0007, +0.0014, +0.0115)  μ=(+0.5185, +0.4469, +2.9759)
  shell 3 (V): Tr N=3.4921  μ_S=(+0.5195, +0.4556, +3.0081)  μ_L=(+0.0087, -0.0001, -0.0033)  μ=(+0.5282, +0.4555, +3.0048)
  shell 4 (V): Tr N=3.5694  μ_S=(+0.5209, +0.4535, +2.9897)  μ_L=(+0.0228, -0.0050, -0.0043)  μ=(+0.5436, +0.4485, +2.9854)
  (the other shells' lines are left out)



On the structure relaxed in HSE06+D4, polymorph S40 (60 atoms, P1, 32.289 Å³ an atom). The gaps are between the points of a coarse k-mesh, and so are upper limits
method and order          E (eV)         gap (eV)  net moment (μB)  moments (μB)
HSE06+D4, lowest order    -685828.16623  0.0       -4.0             V |m| 2.12 to 2.68
HSE06+D4, parallel spins  -685827.99641  0.0       31.0             V |m| 2.18 to 2.68 Po |m| 0.00 to 0.20

The lowest order's own cell after that relaxation, and its moments over 0.3 μB, polymorph S40
a =   9.4124   0.0494  -0.0568  (Å; length 9.413)
b =  -4.3603  13.2654   0.3077  (Å; length 13.967)
c =  -0.1696   0.1052  15.4926  (Å; length 15.494)
element  fractional position   moment (μB)
V        0.0716 0.9149 0.6092  +2.48
V        0.8881 0.0654 0.5790  -2.60
V        0.2470 0.7198 0.3976  +2.56
V        0.5397 0.2209 0.4081  +2.67
V        0.8303 0.4154 0.5746  +2.66
V        0.3351 0.4156 0.5810  -2.68
V        0.9400 0.1822 0.4128  -2.22
V        0.1098 0.4146 0.3962  -2.64
V        0.4442 0.7069 0.5707  +2.51
V        0.9694 0.7065 0.5676  -2.56
V        0.6747 0.5578 0.4014  -2.12
V        0.8244 0.8992 0.4020  -2.18

Starting structure, polymorph S52, from a relaxation in r²SCAN+rVV10 that didn't meet its tolerances
atoms  volume (Å³ an atom)
20     34.691

Our DFT code, linear response in r²SCAN+U, polymorph S52, in a first state, with U in = V 4.0 eV, cell repeated 1×1×1
Crystal: 20 atoms, lattice volume = 693.818 Å³
V (atom 0 and its equivalents): n₀ = 3.8544, χ₀ = -0.4202 eV⁻¹, χ = -0.1520 eV⁻¹, U = 4.229 eV
V (atom 1 and its equivalents): n₀ = 3.8253, χ₀ = -0.3908 eV⁻¹, χ = -0.1461 eV⁻¹, U = 4.303 eV
V (atom 2 and its equivalents): n₀ = 3.8346, χ₀ = -0.4310 eV⁻¹, χ = -0.1517 eV⁻¹, U = 4.310 eV
V (atom 3 and its equivalents): n₀ = 3.8647, χ₀ = -0.4501 eV⁻¹, χ = -0.1500 eV⁻¹, U = 4.465 eV

Our DFT code, linear response in r²SCAN+U, polymorph S52, in the lowest state of the search below, with U in = V 4.33 eV, cell repeated 1×1×1
Crystal: 20 atoms, lattice volume = 693.818 Å³
V (atom 0 and its equivalents): n₀ = 3.8437, χ₀ = -0.3845 eV⁻¹, χ = -0.1481 eV⁻¹, U = 4.189 eV
V (atom 1 and its equivalents): n₀ = 3.8259, χ₀ = -0.3793 eV⁻¹, χ = -0.1443 eV⁻¹, U = 4.312 eV
V (atom 2 and its equivalents): n₀ = 3.8287, χ₀ = -0.4041 eV⁻¹, χ = -0.1478 eV⁻¹, U = 4.335 eV
V (atom 3 and its equivalents): n₀ = 3.8674, χ₀ = -0.4397 eV⁻¹, χ = -0.1485 eV⁻¹, U = 4.487 eV



Occupation-matrix control in r²SCAN+U, polymorph S52, V with 1 electrons: 5 of 5 starts converged (the shell has 5 high-spin fillings), and the lowest 5 are listed
start            above lowest (eV an ion)  gap (eV)  moments (μB)
↑ x2-y2, ↓ none  0.0000                    0.00      V |m| 2.50 to 2.75 Po |m| 0.04 to 0.18
↑ yz, ↓ none     0.0000                    0.00      V |m| 2.50 to 2.75 Po |m| 0.04 to 0.18
↑ xz, ↓ none     0.0000                    0.00      V |m| 2.50 to 2.75 Po |m| 0.04 to 0.18
↑ xy, ↓ none     0.0020                    0.00      V |m| 2.52 to 2.77 Po |m| 0.01 to 0.15
↑ z2, ↓ none     0.0026                    0.00      V |m| 2.62 to 2.75 Po |m| 0.01 to 0.14

The routes to the ground state at that U, polymorph S52. Each is named for its start, which the run is free to leave. The fillings tried have the nominal charge's count of electrons, or one within an electron of it. Where none of them beat the state that the search began with, an element's lowest filling is that state's
route                          E (eV)         gap (eV)  moments (μB)
lowest of all                  -228748.284    0.0       V +2.62,-2.61,-2.31,+2.72 Po |m| 0.01 to 0.19
each element's lowest filling  -228747.71846  0.0       V +2.50,+2.61,+2.56,+2.75 Po |m| 0.04 to 0.18
Our code's search              -228748.284    0.0       V +2.62,-2.61,-2.31,+2.72 Po |m| 0.01 to 0.19
U-ramping                      not converged            none

The state that goes on, after relaxation of the cell and atoms in r²SCAN+U+D4, polymorph S52
state      atoms  volume (Å³ an atom)  space group  E (eV)         gap (eV)  moments (μB)
filling 1  20     35.855               P1           -228761.00903  0.0       V +2.77,+2.84,+2.80,+2.79

The primitive cell to which the supercells and wavevectors below refer, and its spins, polymorph S52
a =   6.8312  -0.2414   0.3424  (Å; length 6.844)
b =   0.4195   7.0145   0.0346  (Å; length 7.027)
c =   0.7449   1.9887  14.9751  (Å; length 15.125)
element  fractional position   moment (μB)
V        0.4884 0.2828 0.9654  +2.77
V        0.3350 0.8554 0.0132  +2.84
V        0.8533 0.5957 0.8490  +2.80
V        0.1376 0.4817 0.1748  +2.79


The order that is called the lowest from here on, polymorph S52
uudddduu in 100/010/002
By total energy a primitive cell, a run in another supercell lies below it, because the two supercells' parallel starts differ by more than its lead over that run. That can come from their k-meshes, or from a parallel start trapped in a higher state, which would flatter its supercell's orders, so this order may not be the lowest.

Heisenberg fit, E = −Σ J s·s′ over pairs of unit spins within 11.0 Å, polymorph S52: 54 orders, rms energy 62.590 meV, rms miss of an order that is left out 10.599 meV
pair  distance (Å)  pairs a cell  J (meV)         error (meV)
V–V   3.17–3.17     1             -32.809         1.381
V–V   3.53–3.54     2             -7.489          0.931
V–V   4.17–4.28     2             -2.246          0.991
V–V   4.62–4.62     1             5.978           1.346
V–V   4.84–4.84     1             3.347           1.344
V–V   5.17–5.17     1             1.120           1.246
V–V   5.41–5.42     2             0.228           0.863
V–V   5.80–5.99     2             -1.307          0.768
V–V   6.42–6.59     6             0.056           0.394
V–V   6.84–7.03     8             -0.357          0.208
V–V   7.08–7.08     1             not determined
V–V   7.28–7.28     1             not determined
V–V   7.61–7.61     1             not determined
V–V   7.89–7.89     1             not determined
V–V   8.45–8.45     1             not determined
V–V   8.69–8.82     3             not determined
V–V   8.93–8.93     1             not determined
V–V   9.46–9.62     6             not determined
V–V   9.69–9.81     6             not determined
V–V   9.93–10.10    7             not determined
V–V   10.22–10.34   2             not determined
V–V   10.43–10.63   4             not determined
V–V   10.92–10.92   2             not determined

Our DFT code, HSE06, polymorph S52, the lowest order, run in supercell 100/010/002
Crystal: 40 atoms, lattice volume = 1434.210 Å³
Magnetization: 0.0000 μB (380.0000 up, 380.0000 down)
Absolute magnetization: 27.2897 μB (∫|ρ↑−ρ↓|, with the PAW one-centre terms)
E sigma→0 (E₀):  -457200.511037 eV

Our DFT code, HSE06, polymorph S52, a rival (uddu in 100/010/001), run in supercell 100/010/002
Crystal: 40 atoms, lattice volume = 1434.210 Å³
Magnetization: -1.3333 μB (379.3333 up, 380.6667 down)
Absolute magnetization: 27.2934 μB (∫|ρ↑−ρ↓|, with the PAW one-centre terms)
E sigma→0 (E₀):  -457200.508815 eV


Classical Monte Carlo on the fitted couplings, without anisotropy, polymorph S52. Those that aren't determined keep the damped fit's own values. The order parameter m is the root of the spins' share in their strongest wavevector, and the other columns are the largest cell's. χ is from the net moment's mean square with nothing subtracted, so in a cell with a net moment it grows with the cell
T (K)  m, 288 spins  m, 1024 spins  m, 3456 spins  C (k_B a spin)  χ (μB/T a spin)  net moment / saturation  wavevector
2      0.672         0.687          0.420          1.12            0.151            0.007                    0.5 0 0
5      0.498         0.324          0.209          1.03            0.0982           0.008                    0.5 0 0.5
6.38   0.424         0.303          0.163          1.09            0.0878           0.009                    0.5 0 0.333

Peaks in that Monte Carlo, polymorph S52
spins  peak of m's variance (K)  maximum of smoothed C (K)  its height (k_B a spin)
288    5.02                      4.17                       1.04
1024   5.18                      5.54                       1.10
3456   3.1                       2 (the coldest run)        1.12
peak of m's variance for 8 sets of couplings drawn from the fit's errors, each cooled through half as many temperatures, 288 spins (K): 6.36, 14.32, 11.05, 16.68, 4.92, 18.12, 10.69, 7.05
their standard deviation (K): 4.9
m at the lowest temperature (2 K), from the smallest cell to the largest: 0.672, 0.687, 0.420
the largest cell's strongest wavevector at the 1 temperatures below the peak: 0.5 0 0 at 1
its highest m there: 0.420, too low to establish an order with one wavevector

The lowest order after its own relaxation in r²SCAN+U+D4, polymorph S52. A supercell has its own k-mesh, so this energy doesn't compare with the primitive cell's
state         atoms  volume (Å³ an atom)  space group  E (eV)         gap (eV)  moments (μB)
lowest order  40     35.853               P1           -457522.30364  0.0       V +2.77,+2.85,-2.81,-2.79,-2.77,-2.85,+2.81,+2.79


Our DFT code, the lowest of the runs with spin–orbit coupling, polymorph S52. Fully relativistic potentials give this energy a zero of its own.
  R²SCAN+U gives a shell that isn't half full too little orbital moment, in an f shell by several times, so its orbital and total
  moments here are unreliable
Magnetization: |M| = 0.0000 μB,  M = (+0.0000, -0.0000, -0.0000) μB
E sigma→0 (E₀):  -455985.195382 eV
--- Hubbard shell moments (per corrected site; Tr N in electrons; μ in μ_B) ---
  shell 0 (V): Tr N=3.6085  μ_S=(-0.6281, +2.0550, +2.1704)  μ_L=(+0.0046, +0.0194, +0.0135)  μ=(-0.6235, +2.0744, +2.1839)
  shell 1 (V): Tr N=3.5762  μ_S=(-0.6408, +2.0921, +2.2094)  μ_L=(-0.0069, +0.0091, -0.0035)  μ=(-0.6477, +2.1012, +2.2059)
  shell 2 (V): Tr N=3.5091  μ_S=(+0.6399, -2.0740, -2.1907)  μ_L=(+0.0107, -0.0062, -0.0004)  μ=(+0.6506, -2.0802, -2.1911)
  shell 3 (V): Tr N=3.5241  μ_S=(+0.6321, -2.0589, -2.1886)  μ_L=(-0.0036, -0.0203, -0.0042)  μ=(+0.6285, -2.0792, -2.1928)
  shell 4 (V): Tr N=3.6085  μ_S=(+0.6281, -2.0550, -2.1704)  μ_L=(-0.0046, -0.0194, -0.0135)  μ=(+0.6235, -2.0744, -2.1839)
  (the other shells' lines are left out)



Starting structure, polymorph S7, from a relaxation in r²SCAN+rVV10 that didn't meet its tolerances
atoms  volume (Å³ an atom)
20     34.837

Our DFT code, linear response in r²SCAN+U, polymorph S7, in a first state, with U in = V 4.0 eV, cell repeated 1×1×1
Crystal: 20 atoms, lattice volume = 696.733 Å³
V (atom 0 and its equivalents): n₀ = 3.6495, χ₀ = -0.3471 eV⁻¹, χ = -0.1459 eV⁻¹, U = 3.989 eV
V (atom 1 and its equivalents): n₀ = 3.6932, χ₀ = -0.3555 eV⁻¹, χ = -0.1448 eV⁻¹, U = 4.109 eV
V (atom 2 and its equivalents): n₀ = 3.6780, χ₀ = -0.3612 eV⁻¹, χ = -0.1454 eV⁻¹, U = 4.131 eV
V (atom 3 and its equivalents): n₀ = 3.6802, χ₀ = -0.3705 eV⁻¹, χ = -0.1473 eV⁻¹, U = 4.105 eV

Our DFT code, linear response in r²SCAN+U, polymorph S7, in the lowest state of the search below, with U in = V 4.08 eV, cell repeated 1×1×1
Crystal: 20 atoms, lattice volume = 696.733 Å³
V (atom 0 and its equivalents): n₀ = 3.6450, χ₀ = -0.3394 eV⁻¹, χ = -0.1447 eV⁻¹, U = 3.982 eV
V (atom 1 and its equivalents): n₀ = 3.6885, χ₀ = -0.3483 eV⁻¹, χ = -0.1438 eV⁻¹, U = 4.099 eV
V (atom 2 and its equivalents): n₀ = 3.6736, χ₀ = -0.3589 eV⁻¹, χ = -0.1449 eV⁻¹, U = 4.134 eV
V (atom 3 and its equivalents): n₀ = 3.6756, χ₀ = -0.3620 eV⁻¹, χ = -0.1461 eV⁻¹, U = 4.097 eV



Occupation-matrix control in r²SCAN+U, polymorph S7, V with 1 electrons: 5 of 5 starts converged (the shell has 5 high-spin fillings), and the lowest 5 are listed. Heights are counted from the state that the search began with, which lies below them all
start            above lowest (eV an ion)  gap (eV)  moments (μB)
↑ xy, ↓ none     0.0007                    0.00      V |m| 2.60 to 2.62 Po |m| 0.09 to 0.27
↑ xz, ↓ none     0.0041                    0.00      V |m| 2.63 to 2.70 Po |m| 0.08 to 0.30
↑ yz, ↓ none     0.0230                    0.00      V |m| 2.64 to 2.78 Po |m| 0.09 to 0.28
↑ x2-y2, ↓ none  0.0315                    0.00      V |m| 2.75 to 2.78 Po |m| 0.08 to 0.26
↑ z2, ↓ none     0.0316                    0.00      V |m| 2.75 to 2.78 Po |m| 0.08 to 0.26

The routes to the ground state at that U, polymorph S7. Each is named for its start, which the run is free to leave. The fillings tried have the nominal charge's count of electrons, or one within an electron of it. Where none of them beat the state that the search began with, an element's lowest filling is that state's
route                          E (eV)         gap (eV)  moments (μB)
lowest of all                  -228749.7594   0.0       V +2.64,+2.65,-2.63,-2.62 Po |m| 0.01 to 0.20
each element's lowest filling  -228749.33754  0.0       V +2.61,+2.63,+2.62,+2.61 Po |m| 0.09 to 0.27
Our code's search              -228749.7594   0.0       V +2.64,+2.65,-2.63,-2.62 Po |m| 0.01 to 0.20
U-ramping                      not converged            none

Unlike fillings after relaxation of the cell and atoms in r²SCAN+U+D4, polymorph S7. The spin orders are calculated on filling 2
state      atoms  volume (Å³ an atom)  space group  E (eV)         gap (eV)  moments (μB)
filling 1  20     34.339               P1           -228763.28699  0.0       V +2.81,+2.82,+2.82,+2.82
filling 2  20     34.343               P1           -228763.28747  0.0       V +2.81,+2.82,+2.81,+2.82

The primitive cell to which the supercells and wavevectors below refer, and its spins, polymorph S7
a =   6.8369   0.0061   0.5679  (Å; length 6.860)
b =  -0.0372   6.1097   0.5416  (Å; length 6.134)
c =   0.2072  -1.5317  16.3241  (Å; length 16.397)
element  fractional position   moment (μB)
V        0.3265 0.0014 0.4188  +2.81
V        0.5354 0.5027 0.5812  +2.82
V        0.8346 0.0016 0.4191  +2.81
V        0.0490 0.5030 0.5814  +2.82




Our DFT code, HSE06, polymorph S7, the lowest order, run in supercell 100/011/003
Crystal: 60 atoms, lattice volume = 2060.606 Å³
Magnetization: 0.0000 μB (570.0000 up, 570.0000 down)
Absolute magnetization: 39.3639 μB (∫|ρ↑−ρ↓|, with the PAW one-centre terms)
E sigma→0 (E₀):  -685803.399531 eV

Our DFT code, HSE06, polymorph S7, a rival (uudduddudduu in 100/011/003), run in supercell 100/011/003
Crystal: 60 atoms, lattice volume = 2060.606 Å³
Magnetization: 0.0000 μB (570.0000 up, 570.0000 down)
Absolute magnetization: 39.3601 μB (∫|ρ↑−ρ↓|, with the PAW one-centre terms)
E sigma→0 (E₀):  -685803.406313 eV




The lowest order after its own relaxation in r²SCAN+U+D4, polymorph S7. A supercell has its own k-mesh, so this energy doesn't compare with the primitive cell's
state         atoms  volume (Å³ an atom)  space group  E (eV)         gap (eV)  moments (μB)
lowest order  60     34.307               P1           -686290.36395  0.0       V |m| 2.83 to 2.85



Our DFT code, the lowest of the runs with spin–orbit coupling, polymorph S7. Fully relativistic potentials give this energy a zero of its own.
  R²SCAN+U gives a shell that isn't half full too little orbital moment, in an f shell by several times, so its orbital and total
  moments here are unreliable
Magnetization: |M| = 0.0014 μB,  M = (-0.0002, -0.0002, +0.0014) μB
E sigma→0 (E₀):  -683983.825741 eV
--- Hubbard shell moments (per corrected site; Tr N in electrons; μ in μ_B) ---
  shell 0 (V): Tr N=3.5452  μ_S=(+2.1656, +2.1668, -0.0006)  μ_L=(+0.0228, +0.0233, +0.0039)  μ=(+2.1884, +2.1900, +0.0033)
  shell 1 (V): Tr N=3.5585  μ_S=(+2.1669, +2.1668, -0.0011)  μ_L=(+0.0292, +0.0296, +0.0040)  μ=(+2.1961, +2.1964, +0.0029)
  shell 2 (V): Tr N=3.5584  μ_S=(-2.1673, -2.1669, +0.0010)  μ_L=(-0.0290, -0.0295, -0.0053)  μ=(-2.1963, -2.1964, -0.0042)
  shell 3 (V): Tr N=3.5450  μ_S=(-2.1659, -2.1667, +0.0011)  μ_L=(-0.0224, -0.0225, -0.0075)  μ=(-2.1882, -2.1892, -0.0064)
  shell 4 (V): Tr N=3.5486  μ_S=(-2.1777, -2.1780, -0.0003)  μ_L=(-0.0245, -0.0227, -0.0022)  μ=(-2.2022, -2.2006, -0.0025)
  (the other shells' lines are left out)

On the structure relaxed in HSE06+D4, polymorph S7 (60 atoms, P1, 31.764 Å³ an atom). The gaps are between the points of a coarse k-mesh, and so are upper limits
method and order          E (eV)         gap (eV)  net moment (μB)  moments (μB)
HSE06+D4, lowest order    -685831.39838  0.0       0.0              V |m| 2.69 to 2.72
HSE06+D4, parallel spins  -685830.15846  0.0       36.0             V |m| 2.69 to 2.71

